# A search for the whole electrode reaction for F1-1: KRb4Mg9Au4H27

Its self-consistent runs, the preliminary ones and those for corrections included. Energies and band edges depend on the cutoff and k-points, and different programs and functionals share no zero
| Program | Functional | Cutoff (eV) | Cell | Å³/atom | k-points | Energy (eV) | Pressure (GPa) | Largest force (eV/Å) |
| --- | --- | --- | --- | --- | --- | --- | --- | --- |
| VASP | r2scan+rvv10 (spin) | 500 | H2 | 11.780 | 30 | −6.81535 |  | 0.0908 |
| VASP | r2scan+rvv10 | 600 | H2 | 12.342 | 18 | −6.82594 | −0.005 | 0.0026 |
| VASP | r2scan+rvv10 | 600 | H2 | 92.853 | 18 | −6.81724 | 0.263 | 0.1970 |
| VASP | r2scan+rvv10 | 600 | H2 | 9.977 | 6 | −6.82717 | 0.030 | 0.0176 |
| VASP | r2scan+rvv10 | 600 | H2 | 13.197 | 22 | −6.82567 | −0.000 | 0.0004 |
| VASP | r2scan+rvv10 | 600 | H2 | 12.290 | 18 | −6.82590 | 0.002 | 0.0013 |
| VASP | r2scan+rvv10 | 600 | H2 | 12.290 | 75 | −6.82583 | −0.182 | 0.0012 |
| VASP | r2scan+rvv10 (spin) | 500 | Mg1Au1 | 17.612 | 14 | −54.60433 |  | 0.0000 |
| VASP | r2scan+rvv10 (spin) | 600 | Mg1Au1 | 17.209 | 28 | −54.67488 | 0.118 | 0.0000 |
| VASP | r2scan+rvv10 (spin) | 500 | Mg1Au1 | 17.209 | 55 | −54.64810 |  | 0.0000 |
| VASP | r2scan+rvv10 | 500 | Mg1Au1 | 17.209 | 55 | −54.64810 |  | 0.0000 |
| VASP | r2scan+rvv10 | 600 | Mg1Au1 | 17.209 | 140 | −54.65302 | −0.029 | 0.0000 |
| VASP | r2scan+rvv10 (spin) | 500 | K1Mg1H3 | 12.686 | 10 | −24.31596 |  | 0.0000 |
| VASP | r2scan+rvv10 | 600 | K1Mg1H3 | 12.540 | 8 | −24.32806 | −0.004 | 0.0000 |
| VASP | r2scan+rvv10 | 600 | K1Mg1H3 | 12.540 | 28 | −24.33015 | −0.107 | 0.0000 |
| VASP | r2scan+rvv10 (spin) | 500 | Rb6Mg6H18 | 14.279 | 6 | −191.49130 |  | 0.0812 |
| VASP | r2scan+rvv10 | 600 | Rb6Mg6H18 | 14.048 | 6 | −191.57489 | −0.003 | 0.0031 |
| VASP | r2scan+rvv10 | 600 | Rb6Mg6H18 | 14.048 | 10 | −191.57690 | −0.068 | 0.0026 |
| VASP | r2scan+rvv10 (spin) | 500 | Li1H1 | 8.104 | 20 | −8.42751 |  | 0.0000 |
| VASP | r2scan+rvv10 | 600 | Li1H1 | 8.014 | 16 | −8.43561 | 0.008 | 0.0000 |
| VASP | r2scan+rvv10 | 600 | Li1H1 | 8.014 | 56 | −8.43626 | −0.307 | 0.0000 |
| VASP | r2scan+rvv10 (spin) | 500 | Li2Mg2 | 20.220 | 16 | −16.35180 |  | 0.0297 |
| VASP | r2scan+rvv10 | 600 | Li2Mg2 | 20.076 | 24 | −16.35691 | 0.005 | 0.0063 |
| VASP | r2scan+rvv10 | 600 | Li2Mg2 | 20.076 | 245 | −16.38837 | −0.065 | 0.0062 |
| VASP | r2scan+rvv10 (spin) | 500 | Li1Mg2Au1 | 17.308 | 8 | −63.42963 |  | 0.0000 |
| VASP | r2scan+rvv10 (spin) | 600 | Li1Mg2Au1 | 17.264 | 10 | −63.41187 | −0.005 | 0.0000 |
| VASP | r2scan+rvv10 (spin) | 600 | Li1Mg2Au1 | 17.264 | 10 | −63.41186 | 0.003 | 0.0000 |
| VASP | r2scan+rvv10 | 600 | Li1Mg2Au1 | 17.264 | 72 | −63.43994 | −0.312 | 0.0000 |
| VASP | r2scan+rvv10 (spin) | 500 | K1 | 78.046 | 8 | −8.09404 |  | 0.0000 |
| VASP | r2scan+rvv10 (spin) | 600 | K1 | 74.978 | 16 | −8.14688 | 0.006 | 0.0000 |
| VASP | r2scan+rvv10 (spin) | 600 | K1 | 75.106 | 16 | −8.14689 | 0.002 | 0.0000 |
| VASP | r2scan+rvv10 | 600 | K1 | 74.978 | 56 | −8.15328 | −0.002 | 0.0000 |
| VASP | r2scan+rvv10 (spin) | 500 | Rb1 | 95.681 | 12 | −15.84142 |  | 0.0000 |
| VASP | r2scan+rvv10 | 600 | Rb1 | 92.631 | 27 | −15.85300 | 0.000 | 0.0000 |
| VASP | r2scan+rvv10 | 600 | Rb1 | 92.631 | 126 | −15.86343 | −0.000 | 0.0000 |
